# A search for the first reaction for F1-1: K6Rb6Tl6Hg7Au7F32

Its self-consistent runs, the preliminary ones and those for corrections included. Energies and band edges depend on the program, functional, cutoff and k-points
| Program | Functional | Cutoff (eV) | Cell | Å³/atom | k-points | Energy (eV) | Pressure (GPa) | Largest force (eV/Å) |
| --- | --- | --- | --- | --- | --- | --- | --- | --- |
| VASP | r2scan+rvv10 (spin) | 500 | Hg10Au12 | 20.494 | 6 | −1080.06531 |  | 0.0556 |
| VASP | r2scan+rvv10 | 600 | Hg10Au12 | 19.959 | 6 | −1080.37821 | 0.065 | 0.0091 |
| VASP | r2scan+rvv10 (spin) | 500 | Hg10Au12 | 19.959 | 15 | −1080.23804 |  | 0.0231 |
| VASP | r2scan+rvv10 | 500 | Hg10Au12 | 19.959 | 15 | −1080.23803 |  | 0.0203 |
| VASP | r2scan+rvv10 | 600 | Hg10Au12 | 19.959 | 21 | −1080.43556 | 0.022 | 0.0269 |
| VASP | r2scan+rvv10 (spin) | 500 | Hg2F2 | 18.699 | 12 | −108.46043 |  | 0.0770 |
| VASP | r2scan+rvv10 | 600 | Hg2F2 | 17.848 | 9 | −108.48273 | −0.116 | 0.0014 |
| VASP | r2scan+rvv10 | 600 | Hg2F2 | 17.848 | 34 | −108.48373 | 0.029 | 0.0025 |
| VASP | r2scan+rvv10 (spin) | 500 | Tl4F4 | 21.584 | 12 | −236.75973 |  | 0.0408 |
| VASP | r2scan+rvv10 | 600 | Tl4F4 | 20.552 | 10 | −236.77551 | −0.010 | 0.0044 |
| VASP | r2scan+rvv10 | 600 | Tl4F4 | 20.552 | 30 | −236.77499 | −0.029 | 0.0035 |
| VASP | r2scan+rvv10 (spin) | 500 | K8Tl4F20 | 15.714 | 6 | −416.19627 |  | 0.0569 |
| VASP | r2scan+rvv10 | 600 | K8Tl4F20 | 15.334 | 5 | −416.13934 | 0.049 | 0.0068 |
| VASP | r2scan+rvv10 | 600 | K8Tl4F20 | 15.334 | 16 | −416.14066 | 0.013 | 0.0072 |
| VASP | r2scan+rvv10 (spin) | 500 | K2Rb4Tl2F12 | 19.574 | 8 | −272.55321 |  | 0.0869 |
| VASP | r2scan+rvv10 | 600 | K2Rb4Tl2F12 | 19.142 | 5 | −272.49736 | −0.005 | 0.0040 |
| VASP | r2scan+rvv10 | 600 | K2Rb4Tl2F12 | 19.142 | 22 | −272.49731 | 0.004 | 0.0039 |
| VASP | r2scan+rvv10 (spin) | 500 | Au7Pt1 | 17.429 | 8 | −396.81046 |  | 0.0000 |
| VASP | r2scan+rvv10 | 600 | Au7Pt1 | 16.981 | 8 | −396.89759 | −0.021 | 0.0000 |
| VASP | r2scan+rvv10 (spin) | 500 | Au7Pt1 | 16.981 | 16 | −396.99679 |  | 0.0000 |
| VASP | r2scan+rvv10 | 500 | Au7Pt1 | 16.981 | 16 | −396.99680 |  | 0.0000 |
| VASP | r2scan+rvv10 | 600 | Au7Pt1 | 16.981 | 20 | −397.03831 | −0.234 | 0.0000 |
| VASP | r2scan+rvv10 (spin) | 500 | Pt5Au1 | 15.772 | 12 | −304.53677 |  | 0.1507 |
| VASP | r2scan+rvv10 (spin) | 600 | Pt5Au1 | 15.513 | 20 | −304.58249 | 0.039 | 0.0080 |
| VASP | r2scan+rvv10 | 500 | Pt5Au1 | 15.513 | 40 | −304.53428 |  | 0.0739 |
| VASP | r2scan+rvv10 (spin) | 500 | Pt5Au1 | 15.513 | 40 | −304.53428 |  | 0.0729 |
| VASP | r2scan+rvv10 (spin) | 500 | Pt5Au1 | 15.513 | 40 | −304.53204 |  | 0.0660 |
| VASP | r2scan+rvv10 (spin) | 500 | Pt5Au1 | 15.513 | 40 | −304.53425 |  | 0.0727 |
| VASP | r2scan+rvv10 (spin) | 500 | Pt5Au1 | 15.513 | 40 | −304.53344 |  | 0.0705 |
| VASP | r2scan+rvv10 (spin) | 500 | Pt5Au1 | 15.513 | 40 | −304.53427 |  | 0.0742 |
| VASP | r2scan+rvv10 (spin) | 600 | Pt5Au1 | 15.513 | 63 | −304.57928 | −0.319 | 0.0351 |
| VASP | r2scan+rvv10 (spin) | 600 | Pt5Au1 | 15.513 | 63 | −304.57930 | −0.311 | 0.0357 |
| VASP | r2scan+rvv10 (spin) | 500 | Hg4Pt1 | 25.220 | 7 | −246.38023 |  | 0.0000 |
| VASP | r2scan+rvv10 | 600 | Hg4Pt1 | 24.099 | 8 | −246.36504 | 0.217 | 0.0000 |
| VASP | r2scan+rvv10 (spin) | 500 | Hg4Pt1 | 24.099 | 16 | −246.44695 |  | 0.0000 |
| VASP | r2scan+rvv10 | 500 | Hg4Pt1 | 24.099 | 16 | −246.44695 |  | 0.0000 |
| VASP | r2scan+rvv10 | 600 | Hg4Pt1 | 24.099 | 29 | −246.48363 | 0.969 | 0.0000 |
| VASP | r2scan+rvv10 (spin) | 500 | Rb8Tl4F20 | 17.483 | 6 | −477.07802 |  | 0.0602 |
| VASP | r2scan+rvv10 | 600 | Rb8Tl4F20 | 17.193 | 5 | −477.03408 | 0.002 | 0.0112 |
| VASP | r2scan+rvv10 | 600 | Rb8Tl4F20 | 17.193 | 12 | −477.03624 | −0.029 | 0.0105 |
| VASP | r2scan+rvv10 (spin) | 500 | Au1Pt3 | 15.907 | 14 | −202.38239 |  | 0.0312 |
| VASP | r2scan+rvv10 (spin) | 600 | Au1Pt3 | 15.594 | 20 | −202.47392 | −0.028 | 0.0005 |
| VASP | r2scan+rvv10 | 500 | Au1Pt3 | 15.594 | 49 | −202.45667 |  | 0.0950 |
| VASP | r2scan+rvv10 (spin) | 500 | Au1Pt3 | 15.594 | 49 | −202.45667 |  | 0.0940 |
| VASP | r2scan+rvv10 (spin) | 500 | Au1Pt3 | 15.594 | 49 | −202.45667 |  | 0.0948 |
| VASP | r2scan+rvv10 (spin) | 600 | Au1Pt3 | 15.594 | 198 | −202.48106 | 0.649 | 0.0845 |
| VASP | r2scan+rvv10 (spin) | 600 | Au1Pt3 | 15.594 | 198 | −202.48106 | 0.651 | 0.0844 |
| VASP | r2scan+rvv10 (spin) | 600 | Au1Pt3 | 15.636 | 198 | −202.48553 | −0.048 | 0.0070 |
| VASP | r2scan+rvv10 (spin) | 500 | Pt1Au8 | 17.503 | 9 | −446.54345 |  | 0.0166 |
| VASP | r2scan+rvv10 | 600 | Pt1Au8 | 16.979 | 11 | −446.39844 | −0.071 | 0.0015 |
| VASP | r2scan+rvv10 (spin) | 500 | Pt1Au8 | 16.979 | 26 | −446.44258 |  | 0.0137 |
| VASP | r2scan+rvv10 | 500 | Pt1Au8 | 16.979 | 26 | −446.44261 |  | 0.0219 |
| VASP | r2scan+rvv10 | 600 | Pt1Au8 | 16.979 | 42 | −446.44080 | 0.274 | 0.0079 |
